# HSE06 under pressure for F3-1: Sr5Ti9Hg3PbO27

Its self-consistent runs, the preliminary ones and those for corrections included. Energies and band edges depend on the cutoff and k-points, and different programs and functionals share no zero. A gap that is reported also takes in k-points off these meshes
| Program | Functional | Cutoff (eV) | Cell | Å³/atom | k-points | Energy (eV) | Band edges on its mesh (eV) | Pressure (GPa) | Largest force (eV/Å) |
| --- | --- | --- | --- | --- | --- | --- | --- | --- | --- |
| Our DFT code | r2scan+rvv10 | 500 | Sr5Pb1Hg3Ti9O27 | 11.768 | 42 | −109097.49689 | 10.3382 12.5555 | −0.242 | 0.0013 |
| Our DFT code | r2scan+rvv10 | 500 | Sr5Pb1Hg3Ti9O27 | 11.887 | 42 | −109097.44630 | 10.1609 12.3889 | −1.675 | 0.0011 |
| Our DFT code | r2scan+rvv10 | 500 | Sr5Pb1Hg3Ti9O27 | 11.887 | 42 | −109097.44338 | 10.1659 12.3359 | −1.865 | 0.0017 |
| Our DFT code | r2scan+rvv10 | 500 | Sr5Pb1Hg3Ti9O27 | 11.887 | 42 | −109097.44567 | 10.1715 12.4069 | −1.545 | 0.0023 |
| Our DFT code | r2scan+rvv10 | 500 | Sr5Pb1Hg3Ti9O27 | 11.768 | 42 | −109097.46398 | 10.3427 12.5772 | −0.115 | 0.0008 |
| Our DFT code | r2scan+rvv10 | 500 | Sr5Pb1Hg3Ti9O27 | 11.768 | 42 | −109097.47125 | 10.3434 12.5593 | −0.080 | 0.0008 |
| Our DFT code | r2scan+rvv10 | 500 | Sr5Pb1Hg3Ti9O27 | 11.768 | 42 | −109097.46280 | 10.3283 12.5439 | −0.253 | 0.0018 |
| Our DFT code | r2scan+rvv10 | 500 | Sr5Pb1Hg3Ti9O27 | 11.535 | 42 | −109097.40903 | 10.6844 12.9062 | 3.089 | 0.0009 |
| Our DFT code | r2scan+rvv10 | 500 | Sr5Pb1Hg3Ti9O27 | 12.006 | 42 | −109097.38489 | 9.9983 12.2228 | −2.992 | 0.0022 |
| Our DFT code | hse06 | 500 | Sr5Pb1Hg3Ti9O27 | 11.768 | 6 | −108953.44813 | 9.8574 12.9826 |  |  |
| Our DFT code | r2scan+rvv10 | 500 | Sr5Pb1Hg3Ti9O27 | 11.535 | 13 | −109097.40886 | 10.6751 12.9125 |  |  |
| Our DFT code | r2scan+rvv10 | 500 | Sr5Pb1Hg3Ti9O27 | 11.768 | 13 | −109097.49685 | 10.3446 12.5747 |  |  |
| Our DFT code | r2scan+rvv10 | 500 | Sr5Pb1Hg3Ti9O27 | 12.006 | 13 | −109097.38486 | 10.0046 12.2429 |  |  |
| Our DFT code | hse06 | 500 | Sr5Pb1Hg3Ti9O27 | 11.535 | 6 | −108953.31492 | 10.2205 13.3224 |  |  |
| Our DFT code | hse06 | 500 | Sr5Pb1Hg3Ti9O27 | 11.768 | 6 | −108953.43481 | 9.8661 12.9774 |  |  |
| Our DFT code | hse06 | 500 | Sr5Pb1Hg3Ti9O27 | 12.006 | 6 | −108953.38206 | 9.5190 12.6407 |  |  |
